# HSE06 under pressure for S2: Pd2SCl6

Its self-consistent runs, the preliminary ones and those for corrections included. Energies and band edges depend on the cutoff and k-points, and different programs and functionals share no zero. A gap that is reported also takes in k-points off these meshes
| Program | Functional | Cutoff (eV) | Cell | Å³/atom | k-points | Energy (eV) | Band edges on its mesh (eV) | Pressure (GPa) | Largest force (eV/Å) |
| --- | --- | --- | --- | --- | --- | --- | --- | --- | --- |
| Our DFT code | r2scan+rvv10 | 500 | Pd4S2Cl12 | 24.713 | 51 | −42750.62439 | 3.8483 5.2065 | 0.003 | 0.0009 |
| Our DFT code | r2scan+rvv10 | 500 | Pd4S2Cl12 | 24.961 | 51 | −42750.62083 | 3.7342 5.0888 | −0.127 | 0.0012 |
| Our DFT code | r2scan+rvv10 | 500 | Pd4S2Cl12 | 24.961 | 51 | −42750.62205 | 3.7427 5.1052 | −0.097 | 0.0022 |
| Our DFT code | r2scan+rvv10 | 500 | Pd4S2Cl12 | 24.961 | 51 | −42750.61961 | 3.7161 5.0972 | −0.130 | 0.0016 |
| Our DFT code | r2scan+rvv10 | 500 | Pd4S2Cl12 | 24.713 | 51 | −42750.62408 | 3.8760 5.2044 | 0.021 | 0.0017 |
| Our DFT code | r2scan+rvv10 | 500 | Pd4S2Cl12 | 24.713 | 51 | −42750.62290 | 3.8572 5.2197 | 0.014 | 0.0018 |
| Our DFT code | r2scan+rvv10 | 500 | Pd4S2Cl12 | 24.713 | 51 | −42750.62263 | 3.8537 5.2097 | 0.016 | 0.0011 |
| Our DFT code | r2scan+rvv10 | 500 | Pd4S2Cl12 | 24.223 | 51 | −42750.61707 | 4.0660 5.4240 | 0.267 | 0.0010 |
| Our DFT code | r2scan+rvv10 | 500 | Pd4S2Cl12 | 25.212 | 51 | −42750.61845 | 3.6337 4.9955 | −0.213 | 0.0011 |
| Our DFT code | r2scan+rvv10 | 500 | Pd4S2Cl12 | 24.223 | 51 | −42750.61706 | 4.0638 5.4238 | 0.266 | 0.0008 |
| Our DFT code | r2scan+rvv10 | 500 | Pd4S2Cl12 | 25.212 | 51 | −42750.61849 | 3.6360 4.9958 | −0.212 | 0.0011 |
| Our DFT code | hse06 | 500 | Pd4S2Cl12 | 24.713 | 10 | −42675.78401 | 3.1152 5.7177 |  |  |
| Our DFT code | r2scan+rvv10 | 500 | Pd4S2Cl12 | 24.223 | 14 | −42750.61671 | 4.0738 5.4291 |  |  |
| Our DFT code | r2scan+rvv10 | 500 | Pd4S2Cl12 | 24.713 | 14 | −42750.62414 | 3.8574 5.2091 |  |  |
| Our DFT code | r2scan+rvv10 | 500 | Pd4S2Cl12 | 25.212 | 14 | −42750.61828 | 3.6441 4.9957 |  |  |
| Our DFT code | hse06 | 500 | Pd4S2Cl12 | 24.223 | 10 | −42675.68089 | 3.3277 5.9366 |  |  |
| Our DFT code | hse06 | 500 | Pd4S2Cl12 | 24.713 | 10 | −42675.77956 | 3.1142 5.7168 |  |  |
| Our DFT code | hse06 | 500 | Pd4S2Cl12 | 25.212 | 10 | −42675.86396 | 2.9033 5.5017 |  |  |
